# Phonons of Kr in DFT: Ca9Ge4Kr5O27

Calculated with VASP (r²SCAN+rVV10) and phonopy.

## The displacements

| Run | Atom | Displacement (Å) | Energy above the undisplaced cell (meV) | Restoring force over displacement (eV/Å²) | Electronic steps |
| --- | --- | --- | --- | --- | --- |
| 1 | Kr 1 | 0.0107 0.0053 0.0160 | 0.10 | 0.490 | 8 |
| 2 | Kr 1 | −0.0107 −0.0053 −0.0160 | 0.10 | 0.489 | 8 |

## The run that the report quotes

```
DAV:   2    -0.245349278731E+03   -0.50614E-02   -0.30149E-02   232   0.695E-01    0.293E-01
DAV:   3    -0.245352163157E+03   -0.28844E-02   -0.45950E-03   232   0.290E-01    0.411E-02
DAV:   4    -0.245352218437E+03   -0.55280E-04   -0.12367E-04   288   0.396E-02    0.250E-02
DAV:   5    -0.245352282055E+03   -0.63619E-04   -0.11909E-04   224   0.384E-02    0.530E-03
DAV:   6    -0.245352283657E+03   -0.16014E-05   -0.31845E-06   224   0.596E-03    0.329E-03
DAV:   7    -0.245352286638E+03   -0.29812E-05   -0.20472E-06   192   0.407E-03    0.472E-04
DAV:   8    -0.245352287088E+03   -0.45065E-06   -0.15971E-07   160   0.129E-03
   1 F= -.24535229E+03 E0= -.24535229E+03  d E =-.797004E-13
```

```
  FREE ENERGIE OF THE ION-ELECTRON SYSTEM (eV)
  ---------------------------------------------------
  free  energy   TOTEN  =      -245.35228709 eV

  energy  without entropy=     -245.35228709  energy(sigma->0) =     -245.35228709
 POSITION                                       TOTAL-FORCE (eV/Angst)
 -----------------------------------------------------------------------------------
      0.01069      0.00535      0.01604        -0.005359     -0.002597     -0.007790
     -0.00000      2.79939      2.79939         0.000027      0.001410      0.001279
     -0.00000      5.59877      5.59877        -0.000070      0.000001      0.000004
     -8.39816     -0.00000      2.79939         0.001793     -0.000011      0.001626
      2.79939      2.79939      5.59877         0.001627      0.000004      0.001643
     -2.79939      2.79939     -0.00000         0.000438     -0.000358     -0.000049
     -5.59877      0.00000      5.59877         0.000011      0.001274      0.001322
     -2.79939     -0.00000      8.39816         0.000286     -0.000335      0.000065
     -5.59877     -2.79939      2.79939        -0.000144     -0.000047      0.000025
     -2.79939     -2.79939      5.59877        -0.000050     -0.000052     -0.000033
     -8.39816      2.79939      0.00000         0.001029      0.001042      0.000025
     -5.59877      2.79939      2.79939        -0.000128     -0.000052     -0.000072
     -0.00000     -2.79939      8.39816         0.000025     -0.000735      0.000876
     -2.79939      2.79939      5.59877        -0.000329     -0.000081      0.000321
     -5.59877      0.00000      0.00000        -0.000190      0.000082      0.000001
     -2.79939     -0.00000      2.79939        -0.000287      0.000036      0.000256
      0.00000      0.00000      5.59877         0.000030      0.000038     -0.000072
     -5.59877      5.59877      0.00000         0.000065     -0.000629      0.000649
     -2.79939      5.59877      2.79939         0.000158      0.000078     -0.000085
      2.79939     -0.00000      8.39816         0.001067      0.000931      0.000010
 -----------------------------------------------------------------------------------
    total drift:                                0.000087      0.000129      0.000060
```

## Frequencies at the wave vectors that the supercell holds, in THz

(−0.300, −0.350, −0.450): 0.78 0.96 1.53

(−0.400, −0.300, −0.100): 0.94 1.07 1.40

(−0.400, 0.200, 0.400): 1.10 1.36 1.54

(0.000, 0.500, 0.500): 1.18 1.18 1.76

(0.500, −0.250, 0.250): 1.23 1.48 1.48

Further known sources of error: the form of the fit or interpolation.
